# Optical properties: Zn4HI7, polymorph S1

The nominal charges in Zn4HI7 are Zn +2, H -1 and I -1.

Optical properties of Zn4HI7 in polymorph S1
Structure: S1 (P1), 24 atoms
Method: independent electrons in r²SCAN+rVV10, shifted by 0.60 eV to HSE06's gap
Left out: excitons, local fields (not in the ±; a field response has them), transitions that need a phonon, spin–orbit coupling in the spectrum, bands over 25 eV up
Not converged with the k-mesh: the birefringence


VASP, static dielectric tensor before the shift
     E(ev)        X           Y           Z          XY          YZ          ZX
    0.000000    4.852824    4.684138    4.648215    0.001561    0.000466    0.002457

VASP, HSE06's levels at the band edges (eV)
 k-point    11 :       0.0000    0.0000   -0.5000
  band No.  band energies     occupation
     97       1.3631      2.00000
     98       1.3957      2.00000
     99       4.6597      0.00000
    100       4.8559      0.00000

Direct transitions in r²SCAN+rVV10, with oscillator strengths f along x, y, z
lowest: 2.667 eV at (0, 0, 0.5), (I p 95%) → (Zn s 54%, I s 22% and I p 18%), f = 1.2534, 0.0001, 0.0123

First and highest prominent peaks of the mean ε₂ below 13 eV
5.80 eV: 6.89, I p → Zn s 39% and I p → I p 25%
7.36 eV: 7.63, I p → Zn p 24% and I p → I p 21%

Highest prominent peak of the loss function below 25 eV
19.2 eV: 2.71

Colour of daylight after 10 µm (CIELAB)
after the shift: L* 100, a* 0, b* 0
with no shift: L* 100, a* -17, b* 38

Values (± is the change between k-meshes, and at least the last digit)
Gap in r²SCAN+rVV10 (eV): 2.67
Gap in HSE06 (eV): 3.26 ± 0.01
Least direct gap after the shift (eV): 3.26 ± 0.01
Gap in HSE06 with r²SCAN's spin–orbit change (eV): 3.01 ± 0.01
Mean electronic permittivity after the shift: 4.42 ± 0.07
Most that the missing bands could add to it, by the sum rule: 0.16
Mean permittivity with no shift: 4.73
Mean index at 589 nm: 2.187 ± 0.019
Birefringence at 589 nm without local fields: 0.050 ± 0.035
Abbe number: 18 ± 1
Energy at which absorption first reaches 1 per µm (eV): 3.56 ± 0.02
Absorption 0.5 eV above the least direct gap (1/µm): 2.8 ± 0.6
Exciton's binding in the hydrogen model (meV): 183
Exciton's radius in the hydrogen model (Å): 8.9
Ideal solar efficiency of a 500 nm film (%): 1.2 ± 0.1
Solar limit of a perfect absorber with the same gap (%): 2.5 ± 0.1

Wall time and hardware
Rough PBE steps, only to start the orbitals (for the spectrum), in VASP at 600 eV, 24 atoms of S1 (P1), 20 k-points, 120 bands: 153 s on 60 CPU cores (AMD EPYC)
r²SCAN+rVV10, self-consistent (for the spectrum), in VASP at 600 eV, 24 atoms of S1 (P1), 20 k-points, 120 bands: 411 s on 60 CPU cores (AMD EPYC)
r²SCAN+rVV10, dielectric function at the held density (for the spectrum), in VASP at 600 eV, 24 atoms of S1 (P1), 10 k-points, 330 bands: 194 s on 60 CPU cores (AMD EPYC)
r²SCAN+rVV10, dielectric function at the held density (for the spectrum), in VASP at 600 eV, 24 atoms of S1 (P1), 26 k-points, 360 bands: 597 s on 60 CPU cores (AMD EPYC)
r²SCAN+rVV10, dipoles at single k-points at the held density (for the spectrum), in VASP at 600 eV, 24 atoms of S1 (P1), 2 k-points, 180 bands: 31 s on 60 CPU cores (AMD EPYC)
Rough PBE steps, only to start the orbitals (for HSE06's gap), in VASP at 500 eV, 24 atoms of S1 (P1), 10 k-points, 120 bands: 32 s on 60 CPU cores (Intel(R) Xeon(R) Processor)
r²SCAN, self-consistent (for HSE06's gap), in VASP at 500 eV, 24 atoms of S1 (P1), 10 k-points, 120 bands: 56 s on 60 CPU cores (Intel(R) Xeon(R) Processor)
r²SCAN, continued with the band edges' points (for HSE06's gap), in VASP at 500 eV, 24 atoms of S1 (P1), 11 k-points, 120 bands: 67 s on 60 CPU cores (Intel(R) Xeon(R) Processor)
HSE06, self-consistent from converged r²SCAN orbitals (for HSE06's gap), in VASP at 500 eV, 24 atoms of S1 (P1), 11 k-points, 120 bands: 967 s on 60 CPU cores (Intel(R) Xeon(R) Processor)
Rough PBE steps, only to start the orbitals (for the error bar of HSE06's gap), in VASP at 500 eV, 24 atoms of S1 (P1), 5 k-points, 120 bands: 33 s on 60 CPU cores (Intel(R) Xeon(R) Processor)
r²SCAN, self-consistent (for the error bar of HSE06's gap), in VASP at 500 eV, 24 atoms of S1 (P1), 5 k-points, 120 bands: 52 s on 60 CPU cores (Intel(R) Xeon(R) Processor)
r²SCAN, continued with the band edges' points (for the error bar of HSE06's gap), in VASP at 500 eV, 24 atoms of S1 (P1), 6 k-points, 120 bands: 61 s on 60 CPU cores (Intel(R) Xeon(R) Processor)
HSE06, self-consistent from converged r²SCAN orbitals (for the error bar of HSE06's gap), in VASP at 500 eV, 24 atoms of S1 (P1), 6 k-points, 120 bands: 410 s on 60 CPU cores (Intel(R) Xeon(R) Processor)
Rough PBE steps, only to start the orbitals (for the spin–orbit change), in VASP at 500 eV, 24 atoms of S1 (P1), 5 k-points, 120 bands: 30 s on 60 CPU cores (Intel(R) Xeon(R) Processor)
r²SCAN, self-consistent (for the spin–orbit change), in VASP at 500 eV, 24 atoms of S1 (P1), 5 k-points, 120 bands: 42 s on 60 CPU cores (Intel(R) Xeon(R) Processor)
r²SCAN, continued with the band edges' points (for the spin–orbit change), in VASP at 500 eV, 24 atoms of S1 (P1), 6 k-points, 120 bands: 49 s on 60 CPU cores (Intel(R) Xeon(R) Processor)
Rough PBE steps, only to start the orbitals of spinors (for the spin–orbit change), in VASP at 500 eV, 24 atoms of S1 (P1), 9 k-points, 240 bands: 110 s on 60 CPU cores (Intel(R) Xeon(R) Processor)
r²SCAN with spin–orbit coupling, self-consistent (for the spin–orbit change), in VASP at 500 eV, 24 atoms of S1 (P1), 9 k-points, 240 bands: 215 s on 60 CPU cores (Intel(R) Xeon(R) Processor)
r²SCAN with spin–orbit coupling, continued with the band edges' points (for the spin–orbit change), in VASP at 500 eV, 24 atoms of S1 (P1), 10 k-points, 240 bands: 271 s on 60 CPU cores (Intel(R) Xeon(R) Processor)

Further known sources of error: the limited number of empty bands.
